# A shear to the peak of the stress for S2: VBSO3

Its self-consistent runs, the preliminary ones and those for corrections included. Energies and band edges depend on the cutoff and k-points, and different programs and functionals share no zero. A gap that is reported also takes in k-points off these meshes
| Program | Functional | Cutoff (eV) | Cell | Å³/atom | k-points | Energy (eV) | Band edges on its mesh (eV) | Pressure (GPa) | Largest force (eV/Å) |
| --- | --- | --- | --- | --- | --- | --- | --- | --- | --- |
| Our DFT code | r2scan+rvv10 (spin) | 500 | V4B4O12S4 | 12.243 | 22 | −22750.67312 | 6.6690 7.1984 | 0.083 | 0.1396 |
| Our DFT code | r2scan+rvv10 (spin) | 500 | V4B4O12S4 | 12.221 | 38 | −22750.68069 | 6.6804 7.2227 | 0.002 | 0.0033 |
| Our DFT code | r2scan+rvv10 (spin) | 500 | V4B4O12S4 | 12.221 | 100 | −22750.68129 | 6.6780 7.2228 | 0.002 | 0.0045 |
| Our DFT code | r2scan+rvv10 (spin) | 500 | V4B4O12S4 | 12.221 | 74 | −22750.68127 | 6.6765 7.2228 | 0.002 | 0.0045 |
| Our DFT code | r2scan+rvv10 (spin) | 500 | V4B4O12S4 | 12.221 | 62 | −22750.67217 | 6.6725 7.2097 | −0.014 | 0.0021 |
| Our DFT code | r2scan+rvv10 (spin) | 500 | V4B4O12S4 | 12.343 | 62 | −22750.65396 | 6.5551 7.0703 | −0.909 | 0.0005 |
| Our DFT code | r2scan+rvv10 (spin) | 500 | V4B4O12S4 | 12.343 | 62 | −22750.66264 | 6.5374 7.0757 | −0.604 | 0.0009 |
| Our DFT code | r2scan+rvv10 (spin) | 500 | V4B4O12S4 | 12.343 | 62 | −22750.65196 | 6.5676 7.1256 | −0.866 | 0.0005 |
| Our DFT code | r2scan+rvv10 (spin) | 500 | V4B4O12S4 | 12.221 | 62 | −22750.66857 | 6.6728 7.2063 | 0.011 | 0.0023 |
| Our DFT code | r2scan+rvv10 (spin) | 500 | V4B4O12S4 | 12.221 | 62 | −22750.67073 | 6.6768 7.2223 | −0.105 | 0.0010 |
| Our DFT code | r2scan+rvv10 (spin) | 500 | V4B4O12S4 | 12.219 | 62 | −22750.67268 | 6.6738 7.2124 | 0.005 | 0.0010 |
| Our DFT code | r2scan+rvv10 (spin) | 500 | V4B4O12S4 | 12.219 | 62 | −22750.67268 | 6.6729 7.2116 | −0.004 | 0.0020 |
| Our DFT code | r2scan+rvv10 (spin) | 500 | V4B4O12S4 | 12.214 | 62 | −22750.53768 | 6.7080 7.1860 | −0.022 | 0.0014 |
| Our DFT code | r2scan+rvv10 (spin) | 500 | V4B4O12S4 | 12.212 | 62 | −22750.53748 | 6.7087 7.1934 | 0.012 | 0.0013 |
| Our DFT code | r2scan+rvv10 (spin) | 500 | V4B4O12S4 | 12.201 | 62 | −22750.10957 | 6.7854 7.2057 | −0.003 | 0.0103 |
| Our DFT code | r2scan+rvv10 (spin) | 500 | V4B4O12S4 | 12.190 | 62 | −22750.10810 | 6.7883 7.2355 | 0.029 | 0.0087 |
| Our DFT code | r2scan+rvv10 (spin) | 500 | V4B4O12S4 | 12.190 | 62 | −22750.10758 | 6.7860 7.2378 | 0.009 | 0.0069 |
| Our DFT code | r2scan+rvv10 (spin) | 500 | V4B4O12S4 | 12.168 | 62 | −22749.42714 | 6.8466 7.3509 | 0.105 | 0.0075 |
| Our DFT code | r2scan+rvv10 (spin) | 500 | V4B4O12S4 | 12.166 | 62 | −22749.42392 | 6.8393 7.4058 | 0.270 | 0.0092 |
| Our DFT code | r2scan+rvv10 (spin) | 500 | V4B4O12S4 | 12.193 | 62 | −22749.43293 | 6.8481 7.4971 | 0.418 | 0.0040 |
| Our DFT code | r2scan+rvv10 (spin) | 500 | V4B4O12S4 | 12.291 | 62 | −22749.44190 | 6.7796 7.5159 | 0.556 | 0.0041 |
| Our DFT code | r2scan+rvv10 (spin) | 500 | V4B4O12S4 | 12.337 | 62 | −22749.45866 | 6.7203 7.4526 | 0.128 | 0.0049 |
| Our DFT code | r2scan+rvv10 (spin) | 500 | V4B4O12S4 | 12.358 | 62 | −22749.46638 | 6.6974 7.4349 | −0.016 | 0.0036 |
| Our DFT code | r2scan+rvv10 (spin) | 500 | V4B4O12S4 | 12.519 | 62 | −22748.79267 | 6.5470 7.3898 | 0.323 | 0.0042 |
| Our DFT code | r2scan+rvv10 (spin) | 500 | V4B4O12S4 | 12.626 | 62 | −22748.80214 | 6.4422 7.2867 | −0.024 | 0.0110 |
| Our DFT code | r2scan+rvv10 (spin) | 500 | V4B4O12S4 | 12.603 | 62 | −22748.80437 | 6.4593 7.2987 | 0.101 | 0.0054 |
| Our DFT code | r2scan+rvv10 (spin) | 500 | V4B4O12S4 | 12.608 | 62 | −22748.80556 | 6.4531 7.2945 | 0.038 | 0.0091 |
| Our DFT code | r2scan+rvv10 (spin) | 500 | V4B4O12S4 | 12.611 | 62 | −22748.80535 | 6.4496 7.2908 | 0.022 | 0.0047 |
| Our DFT code | r2scan+rvv10 (spin) | 500 | V4B4O12S4 | 12.855 | 62 | −22748.07364 | 6.1825 7.0839 | −0.370 | 0.0040 |
| Our DFT code | r2scan+rvv10 (spin) | 500 | V4B4O12S4 | 12.767 | 62 | −22748.09474 | 6.2716 7.1638 | −0.034 | 0.0106 |
| Our DFT code | r2scan+rvv10 (spin) | 500 | V4B4O12S4 | 12.754 | 62 | −22748.09271 | 6.2820 7.1757 | −0.016 | 0.0084 |
| Our DFT code | r2scan+rvv10 (spin) | 500 | V4B4O12S4 | 12.893 | 62 | −22747.36185 | 6.1216 7.0371 | 0.312 | 0.0045 |
| Our DFT code | r2scan+rvv10 (spin) | 500 | V4B4O12S4 | 13.001 | 62 | −22747.38292 | 6.0291 6.9279 | 0.302 | 0.0028 |
| Our DFT code | r2scan+rvv10 (spin) | 500 | V4B4O12S4 | 13.316 | 62 | −22747.47493 | 5.7791 6.5839 | 0.698 | 0.0097 |
| Our DFT code | r2scan+rvv10 (spin) | 500 | V4B4O12S4 | 13.624 | 62 | −22747.66118 | 5.4813 6.2697 | 0.311 | 0.0058 |
| Our DFT code | r2scan+rvv10 (spin) | 500 | V4B4O12S4 | 13.926 | 62 | −22747.77294 | 5.2361 6.0094 | −0.080 | 0.0084 |
| Our DFT code | r2scan+rvv10 (spin) | 500 | V4B4O12S4 | 14.003 | 62 | −22747.86441 | 5.1698 5.8992 | −0.563 | 0.0088 |
| Our DFT code | r2scan+rvv10 (spin) | 500 | V4B4O12S4 | 14.019 | 62 | −22747.96286 | 5.1533 5.7351 | −1.085 | 0.0062 |
| Our DFT code | r2scan+rvv10 (spin) | 500 | V4B4O12S4 | 14.034 | 62 | −22748.19631 | 5.1743 5.5662 | −1.885 | 0.0045 |
| Our DFT code | r2scan+rvv10 (spin) | 500 | V4B4O12S4 | 14.034 | 62 | −22748.19630 | 5.1742 5.5664 | −1.881 | 0.0064 |
| Our DFT code | r2scan+rvv10 (spin) | 500 | V4B4O12S4 | 14.049 | 62 | −22748.35544 | 5.1494 5.5534 | −1.905 | 0.0079 |
| Our DFT code | r2scan+rvv10 (spin) | 500 | V4B4O12S4 | 14.021 | 62 | −22748.50541 | 5.1672 5.5759 | −1.764 | 0.0075 |
| Our DFT code | r2scan+rvv10 (spin) | 500 | V4B4O12S4 | 13.951 | 62 | −22748.64484 | 5.2204 5.6382 | −1.510 | 0.0094 |
| Our DFT code | r2scan+rvv10 (spin) | 500 | V4B4O12S4 | 13.833 | 62 | −22748.76725 | 5.3169 5.7441 | −1.144 | 0.0095 |
| Our DFT code | r2scan+rvv10 (spin) | 500 | V4B4O12S4 | 13.652 | 62 | −22748.86790 | 5.4674 5.9006 | −0.709 | 0.0084 |
| Our DFT code | r2scan+rvv10 (spin) | 500 | V4B4O12S4 | 12.683 | 62 | −22748.45667 | 6.3669 7.2350 | 0.008 | 0.0101 |
| Our DFT code | r2scan+rvv10 (spin) | 500 | V4B4O12S4 | 12.824 | 62 | −22747.72143 | 6.1977 7.1116 | 0.033 | 0.0069 |
| Our DFT code | r2scan+rvv10 (spin) | 500 | V4B4O12S4 | 12.841 | 62 | −22747.72229 | 6.1828 7.0963 | 0.023 | 0.0044 |
| Our DFT code | r2scan+rvv10 (spin) | 500 | V4B4O12S4 | 12.718 | 62 | −22748.27634 | 6.3245 7.2051 | −0.013 | 0.0045 |
